# Optical properties: Li2Pb3XeO9, polymorph S667

The nominal charges in Li2Pb3XeO9 are Li +1, Pb +4, Xe +4 and O -2.

Optical properties of Li2Pb3XeO9 in polymorph S667
Structure: S667 (P1), 30 atoms
Spins: collinear, with opposed sublattices, the lowest order found in this cell; U − J: none
Method: independent electrons in r²SCAN+rVV10, shifted by 0.89 eV to HSE06's gap
Left out: excitons, local fields (not in the ±; a field response has them), transitions that need a phonon, spin–orbit coupling in the spectrum, bands over 25 eV up, transitions within an open shell


VASP, static dielectric tensor before the shift
     E(ev)        X           Y           Z          XY          YZ          ZX
    0.000000    3.994598    4.310497    4.677079   -0.113702    0.072371   -0.141556

VASP, HSE06's levels at the band edges (eV)
 spin component 2
 k-point     5 :       0.5000    0.5000    0.5000
  band No.  band energies     occupation
    115      -0.5183      1.00000
    116      -0.0085      1.00000
    117       1.7432      0.00000
    118       1.8277      0.00000
 spin component 1
 k-point     6 :       0.5000    0.5000    0.0000
  band No.  band energies     occupation
    115      -0.5596      1.00000
    116      -0.0298      1.00000
    117       1.5766      0.00000
    118       1.7846      0.00000

Direct transitions in r²SCAN+rVV10, with oscillator strengths f along x, y, z
lowest: 0.731 eV at (0.5, 0.5, 0) in spin 1, (O p 79%) → (O p 94%), f = 0.0086, 0.0147, 0.1474

First and highest prominent peaks of the mean ε₂ below 12 eV
2.02 eV: 1.65, O p → O p 72% and Pb s → O p 11%
7.06 eV: 3.47, O p → Pb p 31% and O p → O p 23%
8.44 eV: 3.13, O p → O p 38% and O p → Pb p 19%

Gap within each spin, in r²SCAN and in HSE06, both at 500 eV on a 3×2×1 mesh plus the band edges' points, with no rVV10 (eV)
spin 1: 0.71, 1.61
spin 2: 0.73, 1.72

Colour of daylight after 10 µm (CIELAB)
after the shift: L* 0, a* 0, b* 0
with no shift: L* 0, a* 0, b* 0

Values (± is the change between k-meshes, and at least the last digit; the spectrum's two meshes share their count along a₃)
Gap in r²SCAN+rVV10 (eV): 0.70
Gap in HSE06 (eV): 1.59 ± 0.01
Least direct gap after the shift (eV): 1.62 ± 0.01
Gap in HSE06 with r²SCAN's spin–orbit change (eV): 1.63 ± 0.01
Mean electronic permittivity after the shift: 3.71 ± 0.01
Most that the missing bands could add to it, by the sum rule: 0.43
Mean permittivity with no shift: 4.33
Mean index at 1064 nm: 1.992 ± 0.002
Birefringence at 1064 nm without local fields: 0.170 ± 0.007
Energy at which absorption first reaches 1 per µm (eV): 1.64 ± 0.02
Absorption 0.5 eV above the least direct gap (1/µm): 6.5 ± 0.9
Ideal solar efficiency of a 500 nm film (%): 28.1 ± 0.6
Solar limit of a perfect absorber with the same gap (%): 30.8 ± 0.1



Wall time and hardware
r²SCAN+rVV10, self-consistent (for the spectrum), in VASP at 600 eV, 30 atoms of S667 (P1), 12 k-points, 144 bands: 1340 s on 16 CPU cores (AMD EPYC)
r²SCAN+rVV10, dielectric function at the held density (for the spectrum), in VASP at 600 eV, 30 atoms of S667 (P1), 8 k-points, 288 bands: 517 s on 16 CPU cores (AMD EPYC)
r²SCAN+rVV10, dielectric function at the held density (for the spectrum), in VASP at 600 eV, 30 atoms of S667 (P1), 14 k-points, 288 bands: 967 s on 16 CPU cores (AMD EPYC)
r²SCAN+rVV10, dipoles at single k-points at the held density (for the spectrum), in VASP at 600 eV, 30 atoms of S667 (P1), 4 k-points, 160 bands: 294 s on 16 CPU cores (AMD EPYC)
r²SCAN, self-consistent (for HSE06's gap), in VASP at 500 eV, 30 atoms of S667 (P1), 4 k-points, 144 bands: 271 s on 16 CPU cores (AMD EPYC)
r²SCAN, continued with the band edges' points (for HSE06's gap), in VASP at 500 eV, 30 atoms of S667 (P1), 6 k-points, 144 bands: 173 s on 16 CPU cores (AMD EPYC)
HSE06, self-consistent from converged r²SCAN orbitals (for HSE06's gap), in VASP at 500 eV, 30 atoms of S667 (P1), 6 k-points, 128 bands: 3420 s on 16 CPU cores (AMD EPYC)
r²SCAN, self-consistent (for the error bar of HSE06's gap), in VASP at 500 eV, 30 atoms of S667 (P1), 4 k-points, 143 bands: 334 s on 16 CPU cores (AMD EPYC)
r²SCAN, continued with the band edges' points (for the error bar of HSE06's gap), in VASP at 500 eV, 30 atoms of S667 (P1), 5 k-points, 144 bands: 200 s on 16 CPU cores (AMD EPYC)
HSE06, self-consistent from converged r²SCAN orbitals (for the error bar of HSE06's gap), in VASP at 500 eV, 30 atoms of S667 (P1), 5 k-points, 128 bands: 1982 s on 16 CPU cores (AMD EPYC)
r²SCAN, self-consistent (for the spin–orbit change), in VASP at 500 eV, 30 atoms of S667 (P1), 4 k-points, 144 bands: 235 s on 16 CPU cores (AMD EPYC)
r²SCAN, continued with the band edges' points (for the spin–orbit change), in VASP at 500 eV, 30 atoms of S667 (P1), 6 k-points, 144 bands: 147 s on 16 CPU cores (AMD EPYC)
Rough PBE steps, only to start the orbitals of spinors (for the spin–orbit change; the 3 starts that it took to settle the electrons), in VASP at 500 eV, 30 atoms of S667 (P1), 6 k-points, 286 bands: 679 s on 16 CPU cores (AMD EPYC)
r²SCAN with spin–orbit coupling, self-consistent (for the spin–orbit change; the 4 passes that it took to settle the electrons), in VASP at 500 eV, 30 atoms of S667 (P1), 6 k-points, 286 bands: 9317 s on 16 CPU cores (AMD EPYC)
r²SCAN with spin–orbit coupling, continued with the band edges' points (for the spin–orbit change), in VASP at 500 eV, 30 atoms of S667 (P1), 8 k-points, 286 bands: 629 s on 16 CPU cores (AMD EPYC)

Further known sources of error: the limited number of empty bands; the electrons' incomplete convergence.
